# HSE06 under pressure for F3-1: Ba5MgZnFeAgBr18

Its self-consistent runs, the preliminary ones and those for corrections included. Energies and band edges depend on the cutoff and k-points, and different programs and functionals share no zero. A gap that is reported also takes in k-points off these meshes
| Program | Functional | Cutoff (eV) | Cell | Å³/atom | k-points | Energy (eV) | Band edges on its mesh (eV) | Pressure (GPa) | Largest force (eV/Å) |
| --- | --- | --- | --- | --- | --- | --- | --- | --- | --- |
| Our DFT code | r2scan+rvv10 (spin) | 500 | Ag1Ba5Mg1Zn1Fe1Br18 | 30.859 | 26 | −97444.84966 | 4.2411 5.2341 | −0.063 | 0.0013 |
| Our DFT code | r2scan+rvv10 (spin) | 500 | Ag1Ba5Mg1Zn1Fe1Br18 | 31.170 | 26 | −97444.83524 | 4.1192 5.1314 | −0.295 | 0.0021 |
| Our DFT code | r2scan+rvv10 (spin) | 500 | Ag1Ba5Mg1Zn1Fe1Br18 | 31.170 | 26 | −97444.83673 | 4.1253 5.1366 | −0.261 | 0.0023 |
| Our DFT code | r2scan+rvv10 (spin) | 500 | Ag1Ba5Mg1Zn1Fe1Br18 | 31.170 | 26 | −97444.83723 | 4.1288 5.1273 | −0.274 | 0.0011 |
| Our DFT code | r2scan+rvv10 (spin) | 500 | Ag1Ba5Mg1Zn1Fe1Br18 | 30.859 | 26 | −97444.84489 | 4.2355 5.2397 | −0.019 | 0.0020 |
| Our DFT code | r2scan+rvv10 (spin) | 500 | Ag1Ba5Mg1Zn1Fe1Br18 | 30.859 | 26 | −97444.84400 | 4.2484 5.2303 | −0.077 | 0.0016 |
| Our DFT code | r2scan+rvv10 (spin) | 500 | Ag1Ba5Mg1Zn1Fe1Br18 | 30.859 | 26 | −97444.84565 | 4.2383 5.2245 | −0.047 | 0.0008 |
| Our DFT code | r2scan+rvv10 (spin) | 500 | Ag1Ba5Mg1Zn1Fe1Br18 | 30.248 | 26 | −97444.83399 | 4.4806 5.4385 | 0.385 | 0.0016 |
| Our DFT code | r2scan+rvv10 (spin) | 500 | Ag1Ba5Mg1Zn1Fe1Br18 | 31.483 | 26 | −97444.82165 | 4.0065 5.0323 | −0.458 | 0.0017 |
| Our DFT code | hse06 (spin) | 500 | Ag1Ba5Mg1Zn1Fe1Br18 | 30.859 | 6 | −97264.80861 | 3.7069 5.8545 |  |  |
| Our DFT code | r2scan+rvv10 (spin) | 500 | Ag1Ba5Mg1Zn1Fe1Br18 | 30.248 | 26 | −97444.83399 | 4.4806 5.4385 |  |  |
| Our DFT code | r2scan+rvv10 (spin) | 500 | Ag1Ba5Mg1Zn1Fe1Br18 | 30.859 | 26 | −97444.84966 | 4.2411 5.2342 |  |  |
| Our DFT code | r2scan+rvv10 (spin) | 500 | Ag1Ba5Mg1Zn1Fe1Br18 | 31.483 | 26 | −97444.82165 | 4.0065 5.0324 |  |  |
| Our DFT code | hse06 (spin) | 500 | Ag1Ba5Mg1Zn1Fe1Br18 | 30.248 | 6 | −97264.66584 | 3.9467 6.0595 |  |  |
| Our DFT code | hse06 (spin) | 500 | Ag1Ba5Mg1Zn1Fe1Br18 | 30.859 | 6 | −97264.81111 | 3.7079 5.8595 |  |  |
| Our DFT code | hse06 (spin) | 500 | Ag1Ba5Mg1Zn1Fe1Br18 | 31.483 | 6 | −97264.91620 | 3.4740 5.6638 |  |  |
